# Searches of neighbouring compositions: K2Ti3Al4SN8

DFT here is VASP in r²SCAN+rVV10. “The potential” is a learned interatomic potential.

The lowest states of the two searches for K2Ti3Al5SN9, in the potential:
group  atoms  Å³/atom  meV/atom
Cm        20    11.83       0.0
Cm        20    11.84       2.9
Cm        20    11.83       3.5
Cm        20    11.84       4.1
Cm        20    11.83       4.2
Cm        20    11.84       4.7
Cm        20    12.43      13.9
P1        40    12.42      19.5
Cm        20    12.54      23.2
Cm        20    12.52      30.7
P1        40    12.41      31.9
P1        40    12.63      34.0

The lowest of them:
Cm; a 5.392, b 3.103, c 28.291, α 90.0, β 90.1, γ 90.0
K 2a 0.383 0.000 0.644
K 2a 0.053 0.000 0.900
Ti 2a 0.385 0.000 0.792
Ti 2a 0.065 0.000 0.183
Ti 2a 0.368 0.000 0.275
Al 2a 0.214 0.500 0.463
Al 2a 0.048 0.000 0.549
Al 2a 0.220 0.500 0.995
Al 2a 0.387 0.000 0.081
Al 2a 0.047 0.000 0.376
S 2a 0.052 0.000 0.733
N 2a 0.214 0.500 0.394
N 2a 0.047 0.000 0.481
N 2a 0.215 0.500 0.571
N 2a 0.219 0.500 0.822
N 2a 0.387 0.000 0.975
N 2a 0.220 0.500 0.064
N 2a 0.388 0.000 0.151
N 2a 0.217 0.500 0.229
N 2a 0.047 0.000 0.307
K has 6 S/N at 2.74–3.09 Å; Ti has 6 S/N at 1.96–2.45 Å; Al has 4 N at 1.86–1.97 Å.

The lowest states of the two searches for K2Ti3Al3SN7, in the potential:
group  atoms  Å³/atom  meV/atom
P1        64    16.39       0.0
P1        64    16.38       0.4
P1        64    16.45       0.8
P1        64    16.33       1.5
P1        64    16.40       3.3
P1        64    16.37      11.2
P1        32    14.50      53.4
P1        32    14.50      53.4
P1        32    14.49      55.8
P1        32    14.49      55.9
Cm        16    14.46      56.0
P1        32    14.49      56.3

The lowest of them:
P1; a 8.232, b 8.236, c 16.411, α 97.0, β 104.4, γ 99.0
K 0.893 0.900 0.380
K 0.864 0.388 0.385
K 0.526 0.894 0.622
K 0.053 0.973 0.616
K 0.333 0.467 0.380
K 0.405 0.935 0.387
K 0.090 0.461 0.616
K 0.658 0.360 0.632
Ti 0.655 0.151 0.157
Ti 0.598 0.204 0.812
Ti 0.007 0.312 0.165
Ti 0.355 0.413 0.154
Ti 0.850 0.956 0.810
Ti 0.733 0.500 0.155
Ti 0.154 0.652 0.156
Ti 0.098 0.705 0.811
Ti 0.508 0.813 0.167
Ti 0.856 0.913 0.155
Ti 0.351 0.454 0.811
Ti 0.234 0.001 0.155
Al 0.231 0.085 0.816
Al 0.480 0.300 0.977
Al 0.360 0.930 0.978
Al 0.477 0.832 0.815
Al 0.731 0.049 0.974
Al 0.612 0.679 0.981
Al 0.729 0.587 0.816
Al 0.980 0.801 0.977
Al 0.860 0.431 0.977
Al 0.978 0.332 0.814
Al 0.231 0.550 0.973
Al 0.111 0.179 0.980
S 0.180 0.705 0.491
S 0.607 0.590 0.270
S 0.766 0.139 0.506
S 0.115 0.100 0.271
N 0.293 0.122 0.938
N 0.042 0.906 0.776
N 0.712 0.981 0.225
N 0.307 0.590 0.092
N 0.670 0.248 0.939
N 0.414 0.026 0.779
N 0.828 0.342 0.221
N 0.683 0.717 0.102
N 0.543 0.870 0.939
N 0.290 0.652 0.777
N 0.042 0.840 0.097
N 0.921 0.998 0.938
N 0.665 0.779 0.779
N 0.923 0.479 0.097
N 0.793 0.622 0.937
N 0.544 0.404 0.776
N 0.208 0.481 0.222
N 0.807 0.089 0.093
N 0.169 0.748 0.939
N 0.913 0.526 0.778
N 0.327 0.842 0.221
N 0.182 0.217 0.101
N 0.043 0.370 0.937
N 0.787 0.154 0.774
N 0.542 0.338 0.097
N 0.422 0.497 0.939
N 0.166 0.277 0.778
N 0.425 0.979 0.099
K has 4 or 5 S/N at 2.57–3.63 Å; Ti has 4 or 5 S/N at 1.85–2.60 Å; Al has 4 N at 1.87–1.93 Å; Ti–Ti contacts of 2.76–2.96 Å.

The lowest states of the two searches for K3Ti5Al6SN13, in the potential:
group  atoms  Å³/atom  meV/atom
P1        28    13.95       0.0
P1        56    13.03      12.1
P1        56    12.99      15.3
P1        56    13.28      15.4
P1        56    13.12      16.3
P1        56    13.05      16.3
P1        56    13.01      16.6
P1        28    14.44      23.7
P1        28    15.16      26.8
P1        28    15.52      28.2
P1        56    15.18      28.3
P1        56    15.20      33.7

The lowest of them:
P1; a 6.056, b 7.792, c 8.621, α 99.9, β 94.5, γ 101.1
K 0.328 0.576 0.661
K 0.980 0.901 0.635
K 0.230 0.210 0.448
Ti 0.981 0.335 0.052
Ti 0.477 0.362 0.112
Ti 0.378 0.746 0.014
Ti 0.800 0.457 0.464
Ti 0.632 0.054 0.905
Al 0.843 0.667 0.250
Al 0.738 0.284 0.692
Al 0.324 0.643 0.289
Al 0.134 0.964 0.145
Al 0.841 0.663 0.893
Al 0.688 0.037 0.283
S 0.391 0.206 0.782
N 0.059 0.573 0.373
N 0.699 0.177 0.117
N 0.574 0.542 0.335
N 0.793 0.523 0.048
N 0.888 0.192 0.845
N 0.399 0.875 0.235
N 0.278 0.519 0.061
N 0.817 0.528 0.686
N 0.911 0.907 0.271
N 0.125 0.819 0.943
N 0.736 0.209 0.473
N 0.216 0.206 0.143
N 0.622 0.807 0.885
K has 5 or 7 S/N at 2.62–3.30 Å; Ti has 4 or 5 S/N at 1.83–2.35 Å; Al has 4 S/N at 1.81–2.30 Å; Ti–Al contacts of 2.58–2.66 Å; Ti–Ti contacts of 2.78–2.97 Å.

The lowest states of the two searches for K3Ti4Al6S2N11, in the potential:
group  atoms  Å³/atom  meV/atom
P1        52    13.87       0.0
P1        52    13.86       0.9
P1        52    13.84       6.4
P1        52    13.81       8.4
P1        52    13.82       9.8
P1        52    13.86      12.9
Pm        26    13.98      15.8
P1        52    14.47      36.2
P1        52    14.08      40.8
Pm        52    14.05      41.3
P1        26    14.26      42.2
Pm        26    14.05      43.1

The lowest of them:
P1; a 6.207, b 10.015, c 12.467, α 70.9, β 83.0, γ 81.0
K 0.063 0.655 0.571
K 0.854 0.294 0.020
K 0.465 0.533 0.896
K 0.368 0.303 0.724
K 0.577 0.647 0.575
K 0.977 0.627 0.864
Ti 0.885 0.739 0.071
Ti 0.895 0.215 0.688
Ti 0.635 0.015 0.947
Ti 0.161 0.379 0.457
Ti 0.199 0.485 0.188
Ti 0.397 0.747 0.089
Ti 0.124 0.986 0.955
Ti 0.455 0.856 0.830
Al 0.317 0.078 0.150
Al 0.496 0.203 0.324
Al 0.538 0.924 0.374
Al 0.228 0.043 0.549
Al 0.380 0.663 0.328
Al 0.821 0.994 0.202
Al 0.987 0.201 0.326
Al 0.066 0.924 0.370
Al 0.670 0.380 0.454
Al 0.697 0.487 0.194
Al 0.726 0.053 0.546
Al 0.878 0.669 0.316
S 0.382 0.236 0.976
S 0.744 0.850 0.693
S 0.848 0.419 0.749
S 0.244 0.826 0.694
N 0.156 0.211 0.590
N 0.042 0.087 0.228
N 0.659 0.790 0.968
N 0.157 0.663 0.228
N 0.891 0.498 0.437
N 0.954 0.526 0.099
N 0.999 0.042 0.462
N 0.829 0.841 0.349
N 0.716 0.316 0.319
N 0.851 0.945 0.070
N 0.873 0.080 0.846
N 0.696 0.220 0.586
N 0.543 0.081 0.234
N 0.187 0.791 0.966
N 0.648 0.667 0.224
N 0.393 0.487 0.447
N 0.462 0.511 0.109
N 0.498 0.048 0.463
N 0.327 0.811 0.388
N 0.215 0.307 0.320
N 0.331 0.936 0.084
N 0.389 0.027 0.841
K has 4 to 8 S/N at 2.58–3.45 Å; Ti has 4 to 6 S/N at 1.75–2.60 Å; Al has 4 S/N at 1.82–2.33 Å; Ti–Ti contacts of 2.84–3.02 Å.

The lowest states of the two searches for K2Ti5Al6S2N12, in the potential:
group  atoms  Å³/atom  meV/atom
P1        27    13.60       0.0
P1        27    13.43       2.1
P1        54    13.51       2.5
P1        27    13.48       8.2
P1        27    13.50       8.6
P1        27    13.59      11.3
P1        54    12.94      26.7
P1        54    12.97      28.0
P1        54    12.98      28.2
P1        54    12.96      28.7
P1        54    12.92      32.6
P1        54    12.94      34.5

The lowest of them:
P1; a 5.962, b 6.362, c 10.223, α 80.0, β 81.5, γ 75.3
K 0.558 0.682 0.842
K 0.806 0.391 0.507
Ti 0.351 0.035 0.413
Ti 0.288 0.231 0.704
Ti 0.194 0.660 0.142
Ti 0.610 0.289 0.149
Ti 0.110 0.776 0.664
Al 0.635 0.777 0.157
Al 0.898 0.920 0.359
Al 0.179 0.137 0.135
Al 0.052 0.478 0.956
Al 0.928 0.021 0.921
Al 0.309 0.542 0.404
S 0.758 0.883 0.573
S 0.609 0.196 0.811
N 0.314 0.379 0.067
N 0.354 0.880 0.080
N 0.549 0.515 0.251
N 0.622 0.007 0.265
N 0.095 0.110 0.317
N 0.048 0.652 0.313
N 0.320 0.752 0.511
N 0.314 0.276 0.514
N 0.110 0.500 0.773
N 0.148 0.989 0.769
N 0.914 0.240 0.032
N 0.908 0.745 0.028
K has 8 or 9 S/N at 2.82–3.32 Å; Ti has 4 S/N at 1.84–2.32 Å; Al has 4 S/N at 1.82–2.29 Å; Ti–Ti contacts of 2.96 Å.

The lowest states of the two searches for K4Ti4Al6SN12, in the potential:
group  atoms  Å³/atom  meV/atom
P1        54    15.09       0.0
P1        27    14.83       4.6
P1        27    14.88       5.8
P1        54    14.95      10.7
P1        54    14.74      26.8
P1        27    15.47      27.9
P1        54    15.59      28.0
P1        54    15.73      30.6
P1        54    15.90      31.3
P1        54    15.47      34.4
P1        54    15.65      35.4
P1        54    15.85      36.9

The lowest of them:
P1; a 5.513, b 10.688, c 14.074, α 94.2, β 93.5, γ 98.9
K 0.225 0.510 0.911
K 0.848 0.508 0.579
K 0.766 0.294 0.136
K 0.388 0.665 0.708
K 0.268 0.040 0.429
K 0.867 0.971 0.051
K 0.778 0.883 0.544
K 0.295 0.182 0.245
Ti 0.323 0.754 0.065
Ti 0.792 0.709 0.914
Ti 0.195 0.265 0.748
Ti 0.341 0.430 0.402
Ti 0.279 0.182 0.941
Ti 0.162 0.778 0.251
Ti 0.261 0.732 0.455
Ti 0.299 0.978 0.669
Al 0.855 0.494 0.321
Al 0.778 0.660 0.147
Al 0.647 0.405 0.780
Al 0.680 0.162 0.839
Al 0.292 0.503 0.192
Al 0.342 0.267 0.573
Al 0.859 0.955 0.803
Al 0.809 0.262 0.443
Al 0.793 0.164 0.647
Al 0.351 0.895 0.879
Al 0.622 0.908 0.262
Al 0.637 0.682 0.350
S 0.264 0.335 0.074
S 0.791 0.106 0.310
N 0.145 0.786 0.955
N 0.753 0.563 0.836
N 0.618 0.561 0.236
N 0.128 0.429 0.287
N 0.391 0.386 0.682
N 0.455 0.284 0.853
N 0.123 0.636 0.149
N 0.474 0.061 0.936
N 0.976 0.112 0.880
N 0.642 0.833 0.855
N 0.613 0.687 0.036
N 0.866 0.296 0.751
N 0.147 0.314 0.474
N 0.639 0.038 0.721
N 0.145 0.901 0.765
N 0.364 0.885 0.170
N 0.451 0.818 0.354
N 0.134 0.133 0.639
N 0.460 0.606 0.457
N 0.960 0.666 0.384
N 0.650 0.377 0.383
N 0.626 0.203 0.541
N 0.270 0.851 0.562
N 0.855 0.817 0.228
K has 4 to 9 S/N at 2.75–3.89 Å; Ti has 4 S/N at 1.80–2.41 Å; Al has 4 or 5 S/N at 1.80–2.40 Å; Ti–Al contacts of 2.60–2.63 Å; Ti–Ti contacts of 2.83–2.97 Å.
